# Phonons of I in DFT: ZnCr2CuI2Br8

Calculated with VASP (r²SCAN+rVV10) and phonopy.

## The displacements

| Run | Atom | Displacement (Å) | Energy above the undisplaced cell (meV) | Restoring force over displacement (eV/Å²) | Electronic steps |
| --- | --- | --- | --- | --- | --- |
| 1 | I 1 | 0.0121 0.0000 0.0160 | 0.73 | 3.931 | 8 |
| 2 | I 1 | 0.0059 −0.0110 −0.0156 | 1.19 | 6.212 | 8 |
| 3 | I 1 | 0.0059 0.0110 −0.0156 | 0.71 | 2.839 | 8 |
| 4 | I 1 | −0.0121 0.0000 −0.0160 | 0.86 | 4.027 | 8 |
| 5 | I 1 | −0.0059 0.0110 0.0156 | 1.21 | 5.791 | 8 |
| 6 | I 1 | −0.0059 −0.0110 0.0156 | 0.43 | 2.858 | 8 |

## The run that the report quotes

```
DAV:   2    -0.876380724436E+03   -0.93333E-03   -0.23287E-01  2808   0.109E+00    0.522E+00
DAV:   3    -0.876372855696E+03    0.78687E-02   -0.30481E-02  2872   0.401E-01    0.853E-01
DAV:   4    -0.876373203841E+03   -0.34815E-03   -0.28330E-03  2864   0.125E-01    0.124E-01
DAV:   5    -0.876373242686E+03   -0.38845E-04   -0.15986E-04  3080   0.280E-02    0.107E-01
DAV:   6    -0.876373327652E+03   -0.84966E-04   -0.82258E-05  2896   0.260E-02    0.201E-02
DAV:   7    -0.876373343200E+03   -0.15548E-04   -0.98573E-06  2864   0.726E-03    0.144E-02
DAV:   8    -0.876373343233E+03   -0.32514E-07   -0.59056E-07  1552   0.214E-03
   1 F= -.87637334E+03 E0= -.87637334E+03  d E =-.198774E-20
```

```
  FREE ENERGIE OF THE ION-ELECTRON SYSTEM (eV)
  ---------------------------------------------------
  free  energy   TOTEN  =      -876.37334323 eV

  energy  without entropy=     -876.37334323  energy(sigma->0) =     -876.37334323
 POSITION                                       TOTAL-FORCE (eV/Angst)
 -----------------------------------------------------------------------------------
      3.69136     -1.55683      1.16091        -0.006969      0.057324      0.114618
      7.37090     -3.83102      1.17655         0.001695     -0.008222      0.004875
      3.68545     -6.11619     -8.58574         0.002074     -0.008518      0.005341
      7.37090      0.73933      1.17655        -0.000406     -0.007165      0.005334
      3.68545     -1.54585     -8.58574         0.000156     -0.008153      0.003636
      7.37090     -3.83102     -8.58574         0.000222     -0.009395      0.006350
      3.68545      3.02450     -8.58574         0.000096     -0.007891      0.006024
      7.37090      0.73933     -8.58574         0.000221     -0.006938      0.004586
     11.05636     -1.54585     -8.58574         0.000184     -0.008606      0.003967
      7.37090      6.11619     -3.70460         0.000245      0.013443     -0.000221
     11.05636      3.83102     -3.70460        -0.000076      0.008194      0.003205
      7.37090      1.54585    -13.46689        -0.000152      0.005436      0.001711
      7.37090      1.54585      6.05770         0.000062      0.008802      0.003686
      3.68545     -0.73933     -3.70460         0.000193      0.012286     -0.000968
      7.37090     -3.02450     -3.70460         0.000354      0.010487      0.004669
      3.68545      3.83102     -3.70460         0.000159      0.008585      0.003211
      7.37090      1.54585     -3.70460        -0.000399      0.010485      0.005347
     11.05636     -0.73933     -3.70460         0.000180      0.008095      0.004167
     11.05636      1.54585    -10.93885         0.000092      0.005566     -0.007972
     11.05636      6.11619     -1.17655        -0.000199      0.007306     -0.004380
      7.37090      3.83102    -10.93885         0.002151     -0.054623     -0.097252
     11.05636     -3.02450     -1.17655        -0.000133      0.007826     -0.004459
      3.68545      1.54585     -1.17655        -0.000422      0.009708     -0.004742
      7.37090     -0.73933     -1.17655         0.000258      0.007570     -0.007949
      7.37090     -0.73933    -10.93885        -0.000093      0.008018     -0.005392
      7.37090      3.83102     -1.17655        -0.000228      0.006834     -0.002105
     11.05636      1.54585     -1.17655        -0.000120      0.006731     -0.005149
      7.37090     -6.11619     -6.05770         0.000625     -0.011227     -0.006166
      7.37090     -1.54585      3.70460        -0.000311     -0.007570     -0.003276
      3.68545     -3.83102     -6.05770        -0.000261     -0.008397     -0.004379
     11.05636     -3.83102     -6.05770        -0.000099     -0.008073     -0.003960
      3.68545      0.73933     -6.05770        -0.000147     -0.007965     -0.004213
      7.37090     -1.54585     -6.05770        -0.000235     -0.009895     -0.002221
      7.37090     -1.54585    -15.81999         0.000684     -0.008897     -0.004579
      7.37090      3.02450     -6.05770         0.000729     -0.013102     -0.007400
     11.05636      0.73933     -6.05770        -0.000131     -0.008059     -0.003945
 -----------------------------------------------------------------------------------
    total drift:                                0.000209      0.000013     -0.000206
```

## Frequencies at the wave vectors that the supercell holds, in THz

(0.333, 0.000, −0.333): 0.74 0.80 1.15 1.26 1.57 1.70 1.75 1.88 2.36 2.46 4.85 4.89

(0.333, −0.333, 0.000): 0.93 1.29 1.43 1.48 1.86 1.97 2.00 2.01 2.23 2.38 4.71 4.75

(0.333, 0.333, 0.333): 1.00 1.07 1.43 1.47 1.48 1.80 1.85 2.00 2.59 2.75 4.75 4.87

Further known sources of error: the form of the fit or interpolation.
